# The filling of voids for F3-1: Lu6GeAu

Its self-consistent runs, the preliminary ones and those for corrections included. Energies and band edges depend on the cutoff and k-points, and different programs and functionals share no zero
| Program | Functional | Cutoff (eV) | Cell | Å³/atom | k-points | Energy (eV) | Pressure (GPa) | Largest force (eV/Å) |
| --- | --- | --- | --- | --- | --- | --- | --- | --- |
| VASP | r2scan+rvv10 (spin) | 500 | Lu12Au2Ge2 | 25.253 | 8 | −581.14486 |  | 0.0775 |
| VASP | r2scan+rvv10 (spin) | 600 | Lu12Au2Ge2 | 25.235 | 9 | −581.20165 | 0.019 | 0.0197 |
| VASP | r2scan+rvv10 (spin) | 500 | Lu12Au2Ge2H1 | 23.798 | 9 | −585.66812 |  | 0.1485 |
| VASP | r2scan+rvv10 (spin) | 600 | Lu12Au2Ge2H1 | 23.875 | 9 | −585.72856 | −0.066 | 0.0109 |
| VASP | r2scan+rvv10 (spin) | 500 | Lu12Au2Ge2H2 | 22.595 | 8 | −590.09377 |  | 0.2216 |
| VASP | r2scan+rvv10 (spin) | 600 | Lu12Au2Ge2H2 | 22.596 | 9 | −590.23028 | −0.000 | 0.0175 |
| VASP | r2scan+rvv10 (spin) | 500 | Lu12Au2Ge2H1 | 23.875 | 8 | −585.67199 |  | 0.0809 |
| VASP | r2scan+rvv10 (spin) | 600 | Lu12Au2Ge2H1 | 23.869 | 21 | −585.72927 | 0.019 | 0.0011 |
| VASP | r2scan+rvv10 | 500 | Lu12Au2Ge2H1 | 23.869 | 23 | −585.65961 |  | 0.0499 |
| VASP | r2scan+rvv10 (spin) | 500 | Lu12Au2Ge2H1 | 23.869 | 23 | −585.68911 |  | 0.0361 |
| VASP | r2scan+rvv10 (spin) | 600 | Lu12Au2Ge2H1 | 23.869 | 43 | −585.72694 | −0.215 | 0.0236 |
| VASP | r2scan+rvv10 | 600 | Lu12Au2Ge2H1 | 23.819 | 21 | −585.70589 | 0.023 | 0.0035 |
| VASP | r2scan+rvv10 | 600 | Lu12Au2Ge2H1 | 23.819 | 43 | −585.70919 | −0.085 | 0.0196 |
| VASP | r2scan+rvv10 (spin) | 500 | Lu8Au4 | 23.827 | 10 | −504.61817 |  | 0.2517 |
| VASP | r2scan+rvv10 | 600 | Lu8Au4 | 24.023 | 12 | −504.72582 | −0.119 | 0.0033 |
| VASP | r2scan+rvv10 (spin) | 500 | Lu8Au4 | 24.023 | 24 | −504.65566 |  | 0.0167 |
| VASP | r2scan+rvv10 | 500 | Lu8Au4 | 24.023 | 24 | −504.65564 |  | 0.0161 |
| VASP | r2scan+rvv10 | 600 | Lu8Au4 | 24.023 | 39 | −504.70073 | −0.160 | 0.0161 |
| VASP | r2scan+rvv10 (spin) | 500 | Lu10Ge6 | 22.751 | 6 | −468.22270 |  | 0.0757 |
| VASP | r2scan+rvv10 (spin) | 600 | Lu10Ge6 | 22.595 | 9 | −468.26580 | 0.117 | 0.0100 |
| VASP | r2scan+rvv10 (spin) | 600 | Lu10Ge6 | 22.593 | 9 | −468.26577 | 0.120 | 0.0106 |
| VASP | r2scan+rvv10 (spin) | 500 | Lu10Ge6 | 22.595 | 12 | −468.20030 |  | 0.0264 |
| VASP | r2scan+rvv10 | 500 | Lu10Ge6 | 22.595 | 12 | −468.20021 |  | 0.0359 |
| VASP | r2scan+rvv10 | 600 | Lu10Ge6 | 22.595 | 20 | −468.22580 | 0.204 | 0.0277 |
| VASP | r2scan+rvv10 (spin) | 500 | Lu1H2 | 10.349 | 10 | −46.42350 |  | 0.0000 |
| VASP | r2scan+rvv10 | 600 | Lu1H2 | 10.349 | 16 | −46.47871 | −0.042 | 0.0000 |
| VASP | r2scan+rvv10 (spin) | 500 | Lu1H2 | 10.349 | 35 | −46.46728 |  | 0.0000 |
| VASP | r2scan+rvv10 | 500 | Lu1H2 | 10.349 | 35 | −46.46729 |  | 0.0000 |
| VASP | r2scan+rvv10 | 600 | Lu1H2 | 10.349 | 120 | −46.48133 | −0.049 | 0.0000 |
| VASP | r2scan+rvv10 (spin) | 600 | Lu12Au2Ge2H1 | 23.869 | 43 | −585.72693 | −0.330 | 0.0236 |
